# More states and competing phases in DFT: VXe2Se3N

DFT here is VASP in r²SCAN+rVV10.

S3111, as DFT relaxed it:
Pm; a 3.918, b 3.907, c 26.236, α 90.0, β 92.9, γ 90.0
V 1b 0.425 0.500 0.500
V 1a 0.925 0.000 0.500
Se 1b 0.393 0.500 0.400
Se 1b 0.459 0.500 0.600
Se 1a 0.893 0.000 0.400
Se 1a 0.959 0.000 0.600
Se 1a 0.343 0.000 0.014
Se 1b 0.025 0.500 0.986
Xe 1b 0.817 0.500 0.138
Xe 1a 0.550 0.000 0.862
Xe 1a 0.362 0.000 0.263
Xe 1b 0.999 0.500 0.737
N 1b 0.926 0.500 0.500
N 1a 0.426 0.000 0.500
V has 6 Se/N at 1.95–2.62 Å; V–V contacts of 2.77 Å; Se–Se contacts of 2.41–2.77 Å.

The relaxation of S3111 on the coarser k-mesh, printed by the script:
step   energy/eV  volume/Å³  force/(eV/Å)  pressure/GPa  cycles
   1  -232.22999    396.699         0.291         0.884      26
   2  -232.22925     404.65        0.2789         0.619      18
   3  -232.25365    400.775        0.0333         0.025      16
   4  -232.25385    401.117        0.0116         0.008      13
   5  -232.29503    401.117        0.4088         0.063      27
   6  -232.28793    393.109        0.3998         0.371      15
   7  -232.31213    402.499        0.1416        -0.008      16
   8  -232.31602    401.164        0.0184         0.032      11

VASP's OSZICAR for S3111, on the final 9×9×2 k-mesh:
       N       E                     dE             d eps       ncg     rms          rms(c)
DAV:   1     0.129364365268E+04    0.12936E+04   -0.45310E+04 15648   0.147E+03
DAV:   2    -0.276684697498E+02   -0.13213E+04   -0.12426E+04 25928   0.715E+02
DAV:   3    -0.263604464568E+03   -0.23594E+03   -0.22894E+03 27176   0.288E+02
DAV:   4    -0.278612024776E+03   -0.15008E+02   -0.14626E+02 27568   0.869E+01
DAV:   5    -0.279220909100E+03   -0.60888E+00   -0.59895E+00 27144   0.205E+01
DAV:   6    -0.279260714649E+03   -0.39806E-01   -0.39525E-01 27960   0.479E+00    0.341E+01
DAV:   7    -0.233752757638E+03    0.45508E+02   -0.41689E+01 26296   0.635E+01    0.135E+01
DAV:   8    -0.233428340677E+03    0.32442E+00   -0.36237E+01 27232   0.249E+01    0.152E+01
DAV:   9    -0.232083061639E+03    0.13453E+01   -0.88378E+00 26544   0.197E+01    0.106E+01
DAV:  10    -0.232498078543E+03   -0.41502E+00   -0.19062E+00 27096   0.160E+01    0.882E+00
DAV:  11    -0.233206175024E+03   -0.70810E+00   -0.55601E+00 27048   0.247E+01    0.984E+00
DAV:  12    -0.232308966867E+03    0.89721E+00   -0.23699E+00 26312   0.234E+01    0.160E+00
DAV:  13    -0.232338746457E+03   -0.29780E-01   -0.21684E-01 25048   0.267E+00    0.150E+00
DAV:  14    -0.232317513244E+03    0.21233E-01   -0.69282E-02 27448   0.324E+00    0.994E-01
DAV:  15    -0.232323542328E+03   -0.60291E-02   -0.82425E-03 25312   0.671E-01    0.908E-01
DAV:  16    -0.232333005997E+03   -0.94637E-02   -0.17658E-02 26064   0.104E+00    0.998E-01
DAV:  17    -0.232327926094E+03    0.50799E-02   -0.92316E-03 27384   0.137E+00    0.354E-01
DAV:  18    -0.232327143866E+03    0.78223E-03   -0.51123E-03 26176   0.915E-01    0.192E-01
DAV:  19    -0.232327129030E+03    0.14836E-04   -0.17198E-03 26600   0.374E-01    0.108E-01
DAV:  20    -0.232327014448E+03    0.11458E-03   -0.50519E-04 25976   0.320E-01    0.707E-02
DAV:  21    -0.232326825520E+03    0.18893E-03   -0.26888E-04 26464   0.140E-01    0.642E-02
DAV:  22    -0.232326770759E+03    0.54760E-04   -0.23016E-04 24776   0.136E-01    0.311E-02
DAV:  23    -0.232326765671E+03    0.50888E-05   -0.97533E-05 23936   0.542E-02    0.289E-02
DAV:  24    -0.232326754711E+03    0.10959E-04   -0.13209E-05 14344   0.382E-02    0.220E-02
DAV:  25    -0.232326746874E+03    0.78377E-05   -0.29363E-05 20104   0.391E-02    0.119E-02
DAV:  26    -0.232326749318E+03   -0.24440E-05   -0.15025E-05 15016   0.335E-02
   1 F= -.23232675E+03 E0= -.23231601E+03  d E =-.214702E-01  mag=     1.7601

S68, as DFT relaxed it:
P1; a 6.969, b 11.325, c 24.018, α 103.0, β 92.1, γ 100.6
V 0.115 0.165 0.635
V 0.936 0.448 0.760
V 0.615 0.164 0.635
V 0.838 0.003 0.761
V 0.471 0.720 0.636
V 0.337 0.004 0.760
V 0.018 0.720 0.636
V 0.482 0.448 0.760
Se 0.762 0.633 0.784
Se 0.068 0.965 0.679
Se 0.317 0.032 0.569
Se 0.767 0.763 0.713
Se 0.712 0.418 0.832
Se 0.744 0.755 0.569
Se 0.256 0.605 0.802
Se 0.564 0.963 0.679
Se 0.817 0.033 0.569
Se 0.885 0.203 0.717
Se 0.209 0.412 0.827
Se 0.880 0.239 0.570
Se 0.136 0.135 0.828
Se 0.688 0.403 0.676
Se 0.698 0.563 0.594
Se 0.389 0.205 0.716
Se 0.072 0.928 0.825
Se 0.379 0.240 0.571
Se 0.635 0.136 0.827
Se 0.187 0.406 0.682
Se 0.192 0.535 0.610
Se 0.265 0.765 0.720
Se 0.574 0.928 0.825
Se 0.242 0.749 0.563
Xe 0.319 0.435 0.441
Xe 0.709 0.734 0.953
Xe 0.054 0.033 0.418
Xe 0.321 0.252 0.123
Xe 0.720 0.032 0.132
Xe 0.885 0.147 0.980
Xe 0.750 0.340 0.270
Xe 0.477 0.656 0.117
Xe 0.178 0.144 0.271
Xe 0.309 0.948 0.981
Xe 0.483 0.835 0.422
Xe 0.929 0.760 0.258
Xe 0.900 0.453 0.117
Xe 0.465 0.354 0.972
Xe 0.333 0.547 0.275
Xe 0.903 0.628 0.412
N 0.140 0.593 0.977
N 0.509 0.920 0.268
N 0.605 0.997 0.298
N 0.030 0.507 0.971
N 0.135 0.874 0.123
N 0.735 0.266 0.417
N 0.624 0.194 0.428
N 0.037 0.792 0.096
V has 7 or 8 Se at 2.42–2.69 Å; N–N contacts of 1.10 Å; Se–Se contacts of 2.29–2.49 Å.

The relaxation of S68 on the coarser k-mesh, printed by the script:
step   energy/eV  volume/Å³  force/(eV/Å)  pressure/GPa  cycles
   1  -931.52919   1786.067        0.4318         0.618      28
   2  -931.53115   1815.218        0.4762         0.442      18
   3  -931.59203   1848.315        0.2415         0.227      17
   4  -931.65526   1834.509        0.1511         0.117      18
   5  -931.67674   1817.969        0.1945         0.078      20
   6  -931.67247   1817.969        0.2187         0.084      28
   7  -931.66411   1788.995        0.2138         0.256      18
   8   -931.6573   1812.439        0.5302        -0.031      15
   9  -931.69492   1807.934         0.068        -0.014      13
  10  -931.69575   1808.349        0.1083         -0.01      14
  11  -931.69715   1809.753        0.0803        -0.001      13
  12  -931.69783   1810.014        0.0313        -0.005      14

VASP's OSZICAR for S68, on the final 5×3×2 k-mesh:
       N       E                     dE             d eps       ncg     rms          rms(c)
DAV:   1     0.558634037873E+04    0.55863E+04   -0.17312E+05 19020   0.154E+03
DAV:   2     0.547859188634E+03   -0.50385E+04   -0.47634E+04 28776   0.849E+02
DAV:   3    -0.850810811867E+03   -0.13987E+04   -0.13361E+04 32592   0.514E+02
DAV:   4    -0.106573472916E+04   -0.21492E+03   -0.20911E+03 33912   0.201E+02
DAV:   5    -0.108796398289E+04   -0.22229E+02   -0.21552E+02 33612   0.832E+01
DAV:   6    -0.109162923974E+04   -0.36653E+01   -0.35322E+01 34284   0.233E+01    0.615E+01
DAV:   7    -0.927972196849E+03    0.16366E+03   -0.18459E+02 31644   0.790E+01    0.209E+01
DAV:   8    -0.931689652868E+03   -0.37175E+01   -0.33016E+01 32400   0.320E+01    0.180E+01
DAV:   9    -0.932280771494E+03   -0.59112E+00   -0.96335E+00 33264   0.147E+01    0.154E+01
DAV:  10    -0.931512919965E+03    0.76785E+00   -0.52481E+00 32280   0.144E+01    0.594E+00
DAV:  11    -0.931712588208E+03   -0.19967E+00   -0.16321E+00 31812   0.545E+00    0.373E+00
DAV:  12    -0.931719968667E+03   -0.73805E-02   -0.30044E-01 32916   0.428E+00    0.238E+00
DAV:  13    -0.931724620842E+03   -0.46522E-02   -0.18986E-01 33000   0.254E+00    0.104E+00
DAV:  14    -0.931728369938E+03   -0.37491E-02   -0.60520E-02 33336   0.137E+00    0.753E-01
DAV:  15    -0.931724119502E+03    0.42504E-02   -0.17045E-02 33360   0.870E-01    0.426E-01
DAV:  16    -0.931720854974E+03    0.32645E-02   -0.11982E-02 32904   0.530E-01    0.239E-01
DAV:  17    -0.931719204062E+03    0.16509E-02   -0.48766E-03 32820   0.375E-01    0.178E-01
DAV:  18    -0.931716691459E+03    0.25126E-02   -0.18574E-03 33456   0.302E-01    0.115E-01
DAV:  19    -0.931715277351E+03    0.14141E-02   -0.23132E-03 31512   0.223E-01    0.104E-01
DAV:  20    -0.931713788696E+03    0.14887E-02   -0.10364E-03 32040   0.227E-01    0.703E-02
DAV:  21    -0.931712769408E+03    0.10193E-02   -0.16525E-03 31116   0.238E-01    0.518E-02
DAV:  22    -0.931712566863E+03    0.20255E-03   -0.20583E-03 29484   0.138E-01    0.505E-02
DAV:  23    -0.931712356853E+03    0.21001E-03   -0.18291E-04 23832   0.106E-01    0.337E-02
DAV:  24    -0.931712275097E+03    0.81756E-04   -0.32085E-04 26124   0.918E-02    0.271E-02
DAV:  25    -0.931712241625E+03    0.33472E-04   -0.20014E-04 24744   0.702E-02    0.189E-02
DAV:  26    -0.931712234202E+03    0.74228E-05   -0.95050E-05 19404   0.483E-02
   1 F= -.93171223E+03 E0= -.93169202E+03  d E =-.404256E-01  mag=     8.3566

S4, as DFT relaxed it:
P1; a 6.958, b 11.467, c 23.615, α 96.6, β 92.9, γ 104.3
V 0.921 0.543 0.651
V 0.138 0.370 0.773
V 0.420 0.541 0.651
V 0.303 0.812 0.771
V 0.581 0.983 0.649
V 0.795 0.810 0.771
V 0.107 0.985 0.650
V 0.613 0.368 0.773
Se 0.337 0.244 0.823
Se 0.025 0.781 0.691
Se 0.692 0.621 0.584
Se 0.378 0.025 0.729
Se 0.419 0.454 0.852
Se 0.300 0.898 0.570
Se 0.838 0.243 0.817
Se 0.520 0.779 0.690
Se 0.190 0.619 0.583
Se 0.200 0.574 0.732
Se 0.915 0.450 0.848
Se 0.106 0.415 0.588
Se 0.613 0.939 0.835
Se 0.342 0.329 0.693
Se 0.381 0.109 0.599
Se 0.695 0.573 0.732
Se 0.110 0.937 0.834
Se 0.610 0.416 0.588
Se 0.528 0.734 0.840
Se 0.848 0.339 0.697
Se 0.882 0.111 0.606
Se 0.870 0.015 0.726
Se 0.030 0.732 0.838
Se 0.805 0.904 0.574
Xe 0.611 0.827 0.285
Xe 0.393 0.908 0.993
Xe 0.837 0.463 0.432
Xe 0.800 0.695 0.987
Xe 0.587 0.568 0.137
Xe 0.997 0.359 0.136
Xe 0.425 0.414 0.289
Xe 0.836 0.204 0.287
Xe 0.431 0.675 0.434
Xe 0.592 0.315 0.989
Xe 0.236 0.256 0.441
Xe 0.639 0.058 0.440
Xe 0.409 0.157 0.142
Xe 0.995 0.116 0.979
Xe 0.823 0.952 0.133
Xe 0.020 0.623 0.281
N 0.195 0.485 0.005
N 0.178 0.978 0.272
N 0.275 0.055 0.300
N 0.234 0.561 0.980
N 0.168 0.718 0.118
N 0.045 0.892 0.407
N 0.998 0.821 0.435
N 0.242 0.797 0.149
V has 7 or 8 Se at 2.49–2.69 Å; N–N contacts of 1.10 Å; Se–Se contacts of 2.29–2.35 Å.

The relaxation of S4 on the coarser k-mesh, printed by the script:
step   energy/eV  volume/Å³  force/(eV/Å)  pressure/GPa  cycles
   1  -931.55733    1788.75        0.4943         0.611      28
   2   -931.5485   1824.743        0.5739         0.429      14
   3  -931.64453   1828.251         0.296         0.354      18
   4  -931.64456   1828.251        0.2953          0.35      29
   5  -931.63846   1792.113        0.3068         0.536      13
   6  -931.69152   1808.632        0.2773         0.205      15
   7  -931.69793   1795.827        0.1367        -0.073      19
   8  -931.71993   1807.636        0.0694        -0.027      14
   9  -931.71139   1827.806        0.0734         0.001      18
  10  -931.72571   1815.107        0.0478         0.001      12
  11   -931.7248   1807.539        0.0674         0.023      13
  12  -931.72892   1807.595        0.0216        -0.001      14

VASP's OSZICAR for S4, on the final 5×3×2 k-mesh:
       N       E                     dE             d eps       ncg     rms          rms(c)
DAV:   1     0.562311878720E+04    0.56231E+04   -0.17262E+05 18876   0.154E+03
DAV:   2     0.552681514371E+03   -0.50704E+04   -0.47983E+04 28944   0.846E+02
DAV:   3    -0.851285707421E+03   -0.14040E+04   -0.13424E+04 32616   0.520E+02
DAV:   4    -0.106526812817E+04   -0.21398E+03   -0.20834E+03 33780   0.201E+02
DAV:   5    -0.108790755034E+04   -0.22639E+02   -0.21975E+02 33780   0.856E+01
DAV:   6    -0.109156191425E+04   -0.36544E+01   -0.35218E+01 34200   0.237E+01    0.612E+01
DAV:   7    -0.928742552545E+03    0.16282E+03   -0.19522E+02 31764   0.779E+01    0.210E+01
DAV:   8    -0.931913980457E+03   -0.31714E+01   -0.32339E+01 32268   0.317E+01    0.178E+01
DAV:   9    -0.931767191903E+03    0.14679E+00   -0.11857E+01 32748   0.139E+01    0.114E+01
DAV:  10    -0.931892300938E+03   -0.12511E+00   -0.51161E+00 32676   0.144E+01    0.791E+00
DAV:  11    -0.931715107171E+03    0.17719E+00   -0.15097E+00 33048   0.683E+00    0.392E+00
DAV:  12    -0.931755141294E+03   -0.40034E-01   -0.37485E-01 32952   0.371E+00    0.240E+00
DAV:  13    -0.931749643618E+03    0.54977E-02   -0.22560E-01 32580   0.273E+00    0.120E+00
DAV:  14    -0.931752011008E+03   -0.23674E-02   -0.54440E-02 33888   0.175E+00    0.803E-01
DAV:  15    -0.931746099036E+03    0.59120E-02   -0.20731E-02 33492   0.912E-01    0.461E-01
DAV:  16    -0.931743841834E+03    0.22572E-02   -0.13271E-02 33216   0.558E-01    0.284E-01
DAV:  17    -0.931741559154E+03    0.22827E-02   -0.32171E-03 33492   0.403E-01    0.205E-01
DAV:  18    -0.931739211380E+03    0.23478E-02   -0.27101E-03 32472   0.311E-01    0.156E-01
DAV:  19    -0.931737329655E+03    0.18817E-02   -0.26864E-03 32256   0.273E-01    0.955E-02
DAV:  20    -0.931735797880E+03    0.15318E-02   -0.14581E-03 31608   0.242E-01    0.661E-02
DAV:  21    -0.931734973157E+03    0.82472E-03   -0.22219E-03 31668   0.205E-01    0.541E-02
DAV:  22    -0.931734811860E+03    0.16130E-03   -0.16306E-03 29580   0.128E-01    0.469E-02
DAV:  23    -0.931734629602E+03    0.18226E-03   -0.12429E-04 23040   0.859E-02    0.306E-02
DAV:  24    -0.931734453124E+03    0.17648E-03   -0.31246E-04 27732   0.103E-01    0.231E-02
DAV:  25    -0.931734455142E+03   -0.20186E-05   -0.36637E-04 23640   0.601E-02    0.184E-02
DAV:  26    -0.931734432815E+03    0.22327E-04   -0.12787E-05 13284   0.466E-02    0.927E-03
DAV:  27    -0.931734417333E+03    0.15482E-04   -0.69353E-05 18552   0.435E-02
   1 F= -.93173442E+03 E0= -.93171406E+03  d E =-.407154E-01  mag=     8.5746

S5, as DFT relaxed it:
P1; a 6.957, b 11.464, c 24.101, α 76.3, β 88.3, γ 75.5
V 0.632 0.480 0.648
V 0.299 0.627 0.768
V 0.128 0.482 0.647
V 0.484 0.185 0.767
V 0.292 0.041 0.645
V 0.992 0.183 0.768
V 0.818 0.038 0.646
V 0.826 0.625 0.769
Se 0.016 0.738 0.820
Se 0.729 0.233 0.688
Se 0.911 0.420 0.579
Se 0.569 0.991 0.721
Se 0.093 0.522 0.848
Se 0.529 0.139 0.571
Se 0.516 0.743 0.812
Se 0.223 0.235 0.686
Se 0.413 0.418 0.580
Se 0.389 0.432 0.727
Se 0.589 0.527 0.844
Se 0.330 0.622 0.584
Se 0.293 0.040 0.831
Se 0.042 0.685 0.689
Se 0.601 0.923 0.602
Se 0.895 0.430 0.728
Se 0.788 0.043 0.830
Se 0.825 0.623 0.584
Se 0.207 0.244 0.836
Se 0.549 0.674 0.693
Se 0.103 0.926 0.595
Se 0.076 0.980 0.725
Se 0.705 0.248 0.833
Se 0.025 0.143 0.566
Xe 0.375 0.031 0.434
Xe 0.529 0.069 0.987
Xe 0.577 0.624 0.430
Xe 0.930 0.277 0.984
Xe 0.988 0.395 0.130
Xe 0.394 0.599 0.132
Xe 0.788 0.504 0.282
Xe 0.193 0.710 0.285
Xe 0.176 0.411 0.429
Xe 0.722 0.666 0.977
Xe 0.973 0.831 0.440
Xe 0.606 0.916 0.284
Xe 0.801 0.798 0.133
Xe 0.124 0.869 0.980
Xe 0.200 0.010 0.139
Xe 0.387 0.297 0.275
N 0.296 0.506 0.998
N 0.955 0.147 0.269
N 0.037 0.061 0.299
N 0.364 0.425 0.981
N 0.559 0.242 0.109
N 0.785 0.205 0.404
N 0.739 0.265 0.434
N 0.634 0.169 0.145
V has 7 or 8 Se at 2.49–2.69 Å; N–N contacts of 1.10 Å; Se–Se contacts of 2.29–2.34 Å.

The relaxation of S5 on the coarser k-mesh, printed by the script:
step   energy/eV  volume/Å³  force/(eV/Å)  pressure/GPa  cycles
   1   -931.5436   1790.737        0.5124         0.613      27
   2  -931.53541   1826.771        0.5949         0.428      14
   3  -931.62377   1830.263        0.2945         0.352      20
   4  -931.54257   1822.352        1.0623         0.126      13
   5  -931.62397   1830.263        0.2937         0.352      29
   6  -931.61519   1794.625        0.2934         0.545      19
   7  -931.63986   1812.742        0.5107         0.234      13
   8  -931.68465   1801.662        0.1255        -0.037      18
   9  -931.70335   1805.974         0.091        -0.008      15
  10  -931.69241   1815.204        0.3441         0.028      15
  11  -931.70317   1805.974        0.0896        -0.011      28
  12  -931.68663   1842.314        0.0933        -0.176      15
  13   -931.7033   1811.461        0.2167        -0.035      13
  14  -931.70471   1804.596        0.3731         0.035      13
  15  -931.71377   1808.569        0.1421         0.024      16
  16  -931.72017   1809.684         0.105         0.021      13
  17  -931.72019   1811.509        0.2069        -0.009      15
  18  -931.72402    1807.54        0.0766         0.002      13
  19  -931.72793   1806.375        0.0601          0.01      13
  20  -931.72812   1807.427        0.0259         0.015      14

VASP's OSZICAR for S5, on the final 5×3×2 k-mesh:
       N       E                     dE             d eps       ncg     rms          rms(c)
DAV:   1     0.561220756790E+04    0.56122E+04   -0.17274E+05 18912   0.154E+03
DAV:   2     0.542530604611E+03   -0.50697E+04   -0.48020E+04 28908   0.848E+02
DAV:   3    -0.852748227070E+03   -0.13953E+04   -0.13332E+04 32640   0.520E+02
DAV:   4    -0.106551030239E+04   -0.21276E+03   -0.20717E+03 33732   0.201E+02
DAV:   5    -0.108793360633E+04   -0.22423E+02   -0.21774E+02 33672   0.860E+01
DAV:   6    -0.109157823617E+04   -0.36446E+01   -0.35163E+01 34320   0.241E+01    0.612E+01
DAV:   7    -0.928735909762E+03    0.16284E+03   -0.19375E+02 31716   0.779E+01    0.210E+01
DAV:   8    -0.931897646249E+03   -0.31617E+01   -0.32370E+01 32184   0.312E+01    0.177E+01
DAV:   9    -0.931591309328E+03    0.30634E+00   -0.11142E+01 32664   0.131E+01    0.103E+01
DAV:  10    -0.931994173579E+03   -0.40286E+00   -0.47855E+00 32568   0.136E+01    0.841E+00
DAV:  11    -0.931704062181E+03    0.29011E+00   -0.19398E+00 33036   0.713E+00    0.388E+00
DAV:  12    -0.931757695299E+03   -0.53633E-01   -0.37805E-01 32520   0.386E+00    0.238E+00
DAV:  13    -0.931750301001E+03    0.73943E-02   -0.19697E-01 32412   0.274E+00    0.114E+00
DAV:  14    -0.931752818895E+03   -0.25179E-02   -0.57471E-02 33552   0.182E+00    0.769E-01
DAV:  15    -0.931746717720E+03    0.61012E-02   -0.20242E-02 33192   0.856E-01    0.448E-01
DAV:  16    -0.931744170360E+03    0.25474E-02   -0.11138E-02 33396   0.548E-01    0.281E-01
DAV:  17    -0.931741716738E+03    0.24536E-02   -0.34044E-03 33576   0.415E-01    0.201E-01
DAV:  18    -0.931739308425E+03    0.24083E-02   -0.27419E-03 32628   0.304E-01    0.150E-01
DAV:  19    -0.931737511169E+03    0.17973E-02   -0.27675E-03 32424   0.260E-01    0.914E-02
DAV:  20    -0.931736021359E+03    0.14898E-02   -0.12624E-03 31608   0.224E-01    0.656E-02
DAV:  21    -0.931735024526E+03    0.99683E-03   -0.18773E-03 31356   0.222E-01    0.560E-02
DAV:  22    -0.931734902358E+03    0.12217E-03   -0.21662E-03 28980   0.132E-01    0.441E-02
DAV:  23    -0.931734733478E+03    0.16888E-03   -0.12551E-04 23424   0.833E-02    0.302E-02
DAV:  24    -0.931734561098E+03    0.17238E-03   -0.28311E-04 27060   0.993E-02    0.211E-02
DAV:  25    -0.931734559445E+03    0.16529E-05   -0.35330E-04 24264   0.639E-02    0.189E-02
DAV:  26    -0.931734543087E+03    0.16358E-04   -0.18983E-05 13464   0.452E-02
   1 F= -.93173454E+03 E0= -.93171377E+03  d E =-.415473E-01  mag=     8.5633

Se, as DFT relaxed it:
P3221; a 4.321, b 4.321, c 5.025, α 90.0, β 90.0, γ 120.0
Se 3b 0.227 0.000 0.167
Se–Se contacts of 2.39 Å.

The relaxation of Se on the coarser k-mesh, printed by the script:
step  energy/eV  volume/Å³  force/(eV/Å)  pressure/GPa  cycles
   1  -42.43173     93.942        0.1435        -0.918       8
   2  -42.44611     92.073        0.1413        -0.785      10
   3  -42.48799      84.55        0.1591        -0.016      11
   4  -42.49432     79.294        0.0917         0.729      10
   5   -42.4967     81.234        0.0034         0.011      10

VASP's OSZICAR for Se, on the final 9×9×7 k-mesh:
       N       E                     dE             d eps       ncg     rms          rms(c)
DAV:   1    -0.424946337208E+02   -0.42495E+02   -0.27271E-01  3408   0.328E+00    0.180E-01
DAV:   2    -0.424967003051E+02   -0.20666E-02   -0.12193E-02  4392   0.531E-01    0.134E-01
DAV:   3    -0.424969755000E+02   -0.27519E-03   -0.60972E-04  3792   0.162E-01    0.247E-02
DAV:   4    -0.424969859572E+02   -0.10457E-04   -0.82491E-05  4392   0.472E-02    0.141E-02
DAV:   5    -0.424969899570E+02   -0.39999E-05   -0.12742E-05  3912   0.255E-02    0.354E-03
DAV:   6    -0.424969902248E+02   -0.26780E-06   -0.15070E-06  3768   0.547E-03
   1 F= -.42496990E+02 E0= -.42496990E+02  d E =-.401412E-13
